# Carrier masses: Sr3Sn2Mo7O28, polymorph S45

The nominal charges in Sr3Sn2Mo7O28 are Sr +2, Sn +4, Mo +6 and O -2.

Band edges (VASP, r²SCAN without spin–orbit coupling; interpolated by BoltzTraP2)
| State | Share that it stands for at 300 K | k-points | Valence top (eV) | Conduction bottom (eV) | Gap (eV) | Fit's miss at held-out points (meV) |
| --- | --- | --- | --- | --- | --- | --- |
| S45 | 1.00 | 76 | 0.753 | 4.559 | 3.806 | 0.9 |

Effective masses at 300 K and a net doping of 10¹⁷ per cm³, in mₑ (BoltzTraP2; the conductivity mass is the harmonic mean of three perpendicular axes; k and [u v w], a lattice direction within 8°, refer to the cell that was run, which may be oblique and unlike the conventional one, and directions in round brackets are Cartesian in its frame; ± is the largest change with a tenth of the k-points left out)
| State | Carriers | Edge's character in the run that relaxed the cell | Edge at k | Valleys there, with spin | Band's width (eV) | Conductivity mass | Lightest | Heaviest | Density-of-states mass |
| --- | --- | --- | --- | --- | --- | --- | --- | --- | --- |
| S45 | holes | O p 96% | (0.333, −0.333, 0), in a valley that is flat to 13 meV as far as (0.5, 0.5, 0) | 2 | 0.04 | over 30 | 26 along (0.91, −0.07, 0.41) | over 30 along (0.30, 0.81, −0.51) | flat |
| S45 | electrons | Mo d 58%, O p 26% | (0.5, 0, 0.5) | 2 | 0.22 | 4.69 ± 0.01 | 2.6 along [−1 2 0] | over 30 along [−1 0 2] | 3.6 |

The undoped crystal, with the gap for atoms at rest widened by 1.91 eV, as the dielectric-dependent hybrid of r²SCAN widens it
| State | T (K) | Gap (eV) | N_c (per cm³) | N_v (per cm³) | Carriers of each kind (per cm³) |
| --- | --- | --- | --- | --- | --- |
| S45 | 300 | 5.72 | 1.7×10²⁰ | 1.1×10²¹ | 4.0×10⁻²⁸ |
| S45 | 600 | 5.72 | 4.6×10²⁰ | 2.0×10²¹ | 9.2×10⁻⁴ |
| S45 | 900 | 5.72 | 8.3×10²⁰ | 2.9×10²¹ | 1.5×10⁵ |

No mobility from the Boltzmann equation
For holes: The holes' conductivity mass is over 3 electron masses, so they would go only about an atomic spacing between collisions, and band transport doesn't describe them.
For electrons: The electrons' conductivity mass is over 3 electron masses, so they would go only about an atomic spacing between collisions, and band transport doesn't describe them.

Wall time and hardware
VASP, r²SCAN, the density and the bands at 76 k-points, with their fit; 40 atoms; 8676 s on 16 CPUs (Intel Xeon)
BoltzTraP2, four fits of the bands with their transport sums; 40 atoms; 42 s on 4 CPUs (Intel Xeon)
BoltzTraP2, one fit with the sums for the Hall factor; 40 atoms; 17 s on 16 CPUs (AMD EPYC)
